# Local structure and the atoms' vibrations: SrVPo3, polymorph S7

The nominal charges in SrVPo3 are Sr +2, V +4 and Po -2.

Local structure and the atoms' vibrations of polymorph S7: near contacts, from PET-MAD's harmonic phonons
| Pair | Contacts in the primitive cell | Mean length (Å) | Static variance (Å²) | Thermal σ² at 20 K (Å²) | At 300 K | Range of lengths (Å) | Range of σ² at 300 K |
| --- | --- | --- | --- | --- | --- | --- | --- |
| V–V from 2.69 Å | 4 | 2.708 | 0.0004 | 0.0040 | 0.0153 | 2.690 to 2.743 | 0.0136 to 0.0159 |
| V–V from 3.34 Å | 4 | 3.347 | 0.0000 | 0.0039 | 0.0133 | 3.342 to 3.351 | 0.0130 to 0.0138 |
| V–Po | 20 | 2.744 | 0.0008 | 0.0022 | 0.0062 | 2.687 to 2.775 | 0.0051 to 0.0079 |
| Sr–Po from 3.35 Å | 20 | 3.380 | 0.0006 | 0.0028 | 0.0131 | 3.349 to 3.413 | 0.0110 to 0.0167 |
| Sr–Po from 3.87 Å | 8 | 3.941 | 0.0022 | 0.0049 | 0.0396 | 3.866 to 3.994 | 0.0384 to 0.0425 |
| Po–Po | 8 | 3.347 | 0.0000 | 0.0019 | 0.0105 | 3.342 to 3.352 | 0.0097 to 0.0121 |

The atoms' vibrations in S7, where β is the reduced partition function ratio for a nominal isotope one unit heavier than the element's mean mass
| Element | Kinetic energy at 300 K (meV) | Mean force constant (N/m) | 1000 ln β per mass unit at 300 K | At 600 K |
| --- | --- | --- | --- | --- |
| V | 42.10 | 137 | 2.48 | 0.63 |
| Sr | 39.50 | 50 | 0.32 | 0.08 |
| Po | 39.25 | 79 | not calculated | not calculated |

Limits and warnings
The motion is harmonic, so the peaks are symmetric. These values have no error bar of their own. In a shaken cell the potential's harmonic forces are 0.85 times r²SCAN+rVV10's (with 2 of the cell's spins up and 2 down, and U = 2.20 eV on V, from the calculation of U), and σ² goes as the inverse square root of that ratio when cold and as its inverse when hot.
For these phonons DFT's structure of S7 was relaxed afresh in PET-MAD, which changed it by 0.3% in volume and up to 0.36 Å in an atom's place. The phonons are those of the result, which can differ from the search's structure too.
In PET-MAD S7 doesn't keep DFT's structure (P1). Relaxed and then shaken, it falls by a further 1.5 meV per atom to a distorted one (P1), and its phonons are those of that structure.
The potential has no spins, so magnetic order, its heat capacity and its coupling to the lattice are left out.
For Sr in S7 41% of the rms force isn't harmonic at 600 K, so that element's motion is rough from there.
No separate long-range electric term is added to the phonons, so the splitting of longitudinal from transverse optical modes is missing at Γ and rough near it.
No neutron scattering length is tabulated for Po in pymatgen, so no G(r) is given for neutrons.

Potential
The potential here is PET-MAD (pet-mad-s v1.6.0), an open one that learned r²SCAN and covers these elements. It has no spin–orbit coupling, and no bar covers that. Po is given a mass of 208.98, and the heat and damage of radioactive decay are left out.

Wall time and hardware
The phonons and the pair distributions, in PET-MAD, for S7 (20 atoms in the cell): 169 s on 60 CPU cores, of which the potential used 32.
